# Tests for magnetic moments: CoSn4S2N2O12

The nominal charges in CoSn4S2N2O12 are Co +2, Sn +4, S +6, N -3 and O -2.

Our DFT code, spin-polarised r²SCAN+U with U in eV of Co 4.34, polymorph S1, seeded moments: free atoms (some lines and columns)
Crystal: 42 atoms, lattice volume = 571.381 Å³
Starting moments: Σ|m| = 6 μB on 2 of 42 sites
SCF iter   1: F=-69749.101385 eV  dr2=7.95e3  M=0.630 μB ∫|m|=0.933 μB
SCF iter   2: F=-76466.849782 eV  dr2=1.00e3  M=2.392 μB ∫|m|=3.178 μB
SCF iter  30: F=-77371.730324 eV  dr2=1.89e-4  M=2.000 μB ∫|m|=3.108 μB
SCF iter  58: F=-77371.785560 eV  dr2=1.48e-6  M=2.000 μB ∫|m|=3.146 μB
SCF converged after 58 iterations
Magnetization: 2.0000 μB (168.0000 up, 166.0000 down)
Absolute magnetization: 3.6106 μB (∫|ρ↑−ρ↓|, with the PAW one-centre terms)
E sigma→0 (E₀):  -77371.785560 eV

Our DFT code, spin-polarised r²SCAN+U with U in eV of Co 4.34, polymorph S1, seeded moments: nominal charges (some lines and columns)
Crystal: 42 atoms, lattice volume = 571.381 Å³
Starting moments: Σ|m| = 5.7 μB on 2 of 42 sites
SCF iter   1: dr2=7.95e3  M=0.618 μB ∫|m|=0.898 μB
SCF iter   2: dr2=6.38e2  M=5.205 μB ∫|m|=5.825 μB
SCF iter  33: F=-77372.672633 eV  dr2=4.63e-3  M=6.000 μB ∫|m|=6.101 μB
SCF iter  65: F=-77372.661321 eV  dr2=4.85e-6  M=6.000 μB ∫|m|=6.100 μB
SCF converged after 65 iterations
Magnetization: 6.0000 μB (170.0000 up, 164.0000 down)
Absolute magnetization: 6.1006 μB (∫|ρ↑−ρ↓|, with the PAW one-centre terms)
E sigma→0 (E₀):  -77372.661321 eV

Our DFT code, spin-polarised r²SCAN+U with U in eV of Co 4.34, polymorph S1, seeded moments: last state (some lines and columns)
Crystal: 42 atoms, lattice volume = 571.381 Å³
Starting moments: Σ|m| = 5.44 μB on 2 of 42 sites
SCF iter   1: dr2=7.95e3  M=0.589 μB ∫|m|=0.860 μB
SCF iter   2: dr2=6.41e2  M=4.979 μB ∫|m|=5.555 μB
SCF iter  12: F=-77372.661175 eV  dr2=2.16e-3  M=6.000 μB ∫|m|=6.100 μB
SCF iter  22: F=-77372.661361 eV  dr2=3.48e-6  M=6.000 μB ∫|m|=6.100 μB
SCF converged after 22 iterations
Magnetization: 6.0000 μB (170.0000 up, 164.0000 down)
Absolute magnetization: 6.1006 μB (∫|ρ↑−ρ↓|, with the PAW one-centre terms)
E sigma→0 (E₀):  -77372.661361 eV

Our DFT code, spin-polarised r²SCAN+U with U in eV of Co 4.58, polymorph S33, seeded moments: free atoms (some lines and columns)
Crystal: 42 atoms, lattice volume = 605.866 Å³
Starting moments: Σ|m| = 6 μB on 2 of 42 sites
SCF iter   1: F=-66262.830355 eV  dr2=1.15e4  M=0.448 μB ∫|m|=0.765 μB
SCF iter   2: F=-75377.856573 eV  dr2=2.12e3  M=0.279 μB ∫|m|=1.434 μB
SCF iter  18: F=-77372.931890 eV  dr2=5.53e-1  M=6.000 μB ∫|m|=6.086 μB
SCF iter  35: F=-77373.267259 eV  dr2=2.13e-6  M=6.000 μB ∫|m|=6.076 μB
SCF converged after 35 iterations
Magnetization: 6.0000 μB (170.0000 up, 164.0000 down)
Absolute magnetization: 6.0700 μB (∫|ρ↑−ρ↓|, with the PAW one-centre terms)
E sigma→0 (E₀):  -77373.267259 eV

Our DFT code, spin-polarised r²SCAN+U with U in eV of Co 4.58, polymorph S33, seeded moments: nominal charges (some lines and columns)
Crystal: 42 atoms, lattice volume = 605.866 Å³
Starting moments: Σ|m| = 5.7 μB on 2 of 42 sites
SCF iter   1: dr2=1.15e4  M=0.433 μB ∫|m|=0.742 μB
SCF iter   2: dr2=1.95e3  M=1.541 μB ∫|m|=2.418 μB
SCF iter  16: F=-77372.705477 eV  dr2=9.14e-1  M=6.000 μB ∫|m|=6.127 μB
SCF iter  30: F=-77373.267518 eV  dr2=3.72e-6  M=6.000 μB ∫|m|=6.076 μB
SCF converged after 30 iterations
Magnetization: 6.0000 μB (170.0000 up, 164.0000 down)
Absolute magnetization: 6.0702 μB (∫|ρ↑−ρ↓|, with the PAW one-centre terms)
E sigma→0 (E₀):  -77373.267518 eV

Our DFT code, spin-polarised r²SCAN+U with U in eV of Co 4.58, polymorph S33, seeded moments: last state (some lines and columns)
Crystal: 42 atoms, lattice volume = 605.866 Å³
Starting moments: Σ|m| = 5.4 μB on 2 of 42 sites
SCF iter   1: dr2=1.15e4  M=0.404 μB ∫|m|=0.701 μB
SCF iter   2: dr2=2.06e3  M=0.766 μB ∫|m|=1.723 μB
SCF iter   9: dr2=9.45e-2  M=6.000 μB ∫|m|=6.077 μB
SCF iter  16: F=-77373.267558 eV  dr2=1.79e-5  M=6.000 μB ∫|m|=6.076 μB
SCF converged after 16 iterations
Magnetization: 6.0000 μB (170.0000 up, 164.0000 down)
Absolute magnetization: 6.0701 μB (∫|ρ↑−ρ↓|, with the PAW one-centre terms)
E sigma→0 (E₀):  -77373.267558 eV

Our DFT code, spin-polarised r²SCAN+U with U in eV of Co 4.57, polymorph S40, seeded moments: free atoms (some lines and columns)
Crystal: 42 atoms, lattice volume = 607.914 Å³
Starting moments: Σ|m| = 6 μB on 2 of 42 sites
SCF iter   1: F=-66023.825936 eV  dr2=1.18e4  M=0.206 μB ∫|m|=0.801 μB
SCF iter   2: F=-75302.455374 eV  dr2=2.20e3  M=0.191 μB ∫|m|=1.408 μB
SCF iter  19: F=-77372.542119 eV  dr2=1.20e0  M=5.999 μB ∫|m|=6.082 μB
SCF iter  36: F=-77373.257993 eV  dr2=2.39e-6  M=6.000 μB ∫|m|=6.076 μB
SCF converged after 36 iterations
Magnetization: 6.0000 μB (170.0000 up, 164.0000 down)
Absolute magnetization: 6.0702 μB (∫|ρ↑−ρ↓|, with the PAW one-centre terms)
E sigma→0 (E₀):  -77373.257993 eV

Our DFT code, spin-polarised r²SCAN+U with U in eV of Co 4.57, polymorph S40, seeded moments: nominal charges (some lines and columns)
Crystal: 42 atoms, lattice volume = 607.914 Å³
Starting moments: Σ|m| = 5.7 μB on 2 of 42 sites
SCF iter   1: dr2=1.18e4  M=0.168 μB ∫|m|=0.795 μB
SCF iter   2: dr2=2.02e3  M=1.391 μB ∫|m|=2.313 μB
SCF iter  16: F=-77368.327916 eV  dr2=6.48e0  M=5.667 μB ∫|m|=6.520 μB
SCF iter  31: F=-77373.258082 eV  dr2=8.65e-6  M=6.000 μB ∫|m|=6.076 μB
SCF converged after 31 iterations
Magnetization: 6.0000 μB (170.0000 up, 164.0000 down)
Absolute magnetization: 6.0702 μB (∫|ρ↑−ρ↓|, with the PAW one-centre terms)
E sigma→0 (E₀):  -77373.258082 eV

Our DFT code, spin-polarised r²SCAN+U with U in eV of Co 4.57, polymorph S40, seeded moments: last state (some lines and columns)
Crystal: 42 atoms, lattice volume = 607.914 Å³
Starting moments: Σ|m| = 5.4 μB on 2 of 42 sites
SCF iter   1: dr2=1.18e4  M=0.149 μB ∫|m|=0.750 μB
SCF iter   2: dr2=2.12e3  M=0.614 μB ∫|m|=1.627 μB
SCF iter  14: F=-77368.585050 eV  dr2=6.02e0  M=5.671 μB ∫|m|=6.574 μB
SCF iter  27: F=-77373.258117 eV  dr2=1.52e-5  M=6.000 μB ∫|m|=6.076 μB
SCF converged after 27 iterations
Magnetization: 6.0000 μB (170.0000 up, 164.0000 down)
Absolute magnetization: 6.0702 μB (∫|ρ↑−ρ↓|, with the PAW one-centre terms)
E sigma→0 (E₀):  -77373.258117 eV

Our DFT code, spin-polarised r²SCAN+U with U in eV of Co 4.53, polymorph S10, seeded moments: free atoms (some lines and columns)
Crystal: 42 atoms, lattice volume = 595.504 Å³
Starting moments: Σ|m| = 6 μB on 2 of 42 sites
SCF iter   1: F=-66901.513217 eV  dr2=1.08e4  M=0.464 μB ∫|m|=0.859 μB
SCF iter   2: F=-75677.867013 eV  dr2=1.81e3  M=0.475 μB ∫|m|=1.492 μB
SCF iter  24: F=-77373.027888 eV  dr2=3.63e-1  M=6.000 μB ∫|m|=6.080 μB
SCF iter  46: F=-77373.304949 eV  dr2=4.86e-6  M=6.000 μB ∫|m|=6.079 μB
SCF converged after 46 iterations
Magnetization: 6.0000 μB (170.0000 up, 164.0000 down)
Absolute magnetization: 6.0751 μB (∫|ρ↑−ρ↓|, with the PAW one-centre terms)
E sigma→0 (E₀):  -77373.304949 eV

Our DFT code, spin-polarised r²SCAN+U with U in eV of Co 4.53, polymorph S10, seeded moments: nominal charges (some lines and columns)
Crystal: 42 atoms, lattice volume = 595.504 Å³
Starting moments: Σ|m| = 5.7 μB on 2 of 42 sites
SCF iter   1: dr2=1.09e4  M=0.445 μB ∫|m|=0.834 μB
SCF iter   2: dr2=4.68e3  M=0.772 μB ∫|m|=0.949 μB
SCF iter  40: F=-77373.273957 eV  dr2=3.88e-4  M=6.000 μB ∫|m|=6.074 μB
SCF iter  78: F=-77373.304929 eV  dr2=4.29e-6  M=6.000 μB ∫|m|=6.079 μB
SCF converged after 78 iterations
Magnetization: 6.0000 μB (170.0000 up, 164.0000 down)
Absolute magnetization: 6.0752 μB (∫|ρ↑−ρ↓|, with the PAW one-centre terms)
E sigma→0 (E₀):  -77373.304929 eV

Our DFT code, spin-polarised r²SCAN+U with U in eV of Co 4.53, polymorph S10, seeded moments: last state (some lines and columns)
Crystal: 42 atoms, lattice volume = 595.504 Å³
Starting moments: Σ|m| = 5.4 μB on 2 of 42 sites
SCF iter   1: dr2=1.09e4  M=0.419 μB ∫|m|=0.795 μB
SCF iter   2: dr2=1.54e3  M=2.619 μB ∫|m|=3.155 μB
SCF iter  13: F=-77370.445500 eV  dr2=4.55e0  M=6.014 μB ∫|m|=6.308 μB
SCF iter  25: F=-77373.304943 eV  dr2=3.75e-5  M=6.000 μB ∫|m|=6.079 μB
SCF converged after 25 iterations
Magnetization: 6.0000 μB (170.0000 up, 164.0000 down)
Absolute magnetization: 6.0756 μB (∫|ρ↑−ρ↓|, with the PAW one-centre terms)
E sigma→0 (E₀):  -77373.304943 eV

Our DFT code, spin-polarised r²SCAN+U with U in eV of Co 4.58, polymorph S11, seeded moments: free atoms (some lines and columns)
Crystal: 42 atoms, lattice volume = 588.107 Å³
Starting moments: Σ|m| = 6 μB on 2 of 42 sites
SCF iter   1: F=-66120.375476 eV  dr2=1.17e4  M=0.493 μB ∫|m|=0.814 μB
SCF iter   2: F=-76007.226036 eV  dr2=1.48e3  M=0.297 μB ∫|m|=1.655 μB
SCF iter  17: F=-77372.683132 eV  dr2=9.22e-1  M=6.000 μB ∫|m|=6.084 μB
SCF iter  33: F=-77373.276896 eV  dr2=4.50e-6  M=6.000 μB ∫|m|=6.075 μB
SCF converged after 33 iterations
Magnetization: 6.0000 μB (170.0000 up, 164.0000 down)
Absolute magnetization: 6.0693 μB (∫|ρ↑−ρ↓|, with the PAW one-centre terms)
E sigma→0 (E₀):  -77373.276896 eV

Our DFT code, spin-polarised r²SCAN+U with U in eV of Co 4.58, polymorph S11, seeded moments: nominal charges (some lines and columns)
Crystal: 42 atoms, lattice volume = 588.107 Å³
Starting moments: Σ|m| = 5.7 μB on 2 of 42 sites
SCF iter   1: dr2=1.16e4  M=0.506 μB ∫|m|=0.808 μB
SCF iter   2: dr2=1.31e3  M=3.675 μB ∫|m|=4.201 μB
SCF iter  13: F=-77372.551232 eV  dr2=1.29e0  M=6.000 μB ∫|m|=6.093 μB
SCF iter  25: F=-77373.277068 eV  dr2=9.90e-6  M=6.000 μB ∫|m|=6.075 μB
SCF converged after 25 iterations
Magnetization: 6.0000 μB (170.0000 up, 164.0000 down)
Absolute magnetization: 6.0693 μB (∫|ρ↑−ρ↓|, with the PAW one-centre terms)
E sigma→0 (E₀):  -77373.277068 eV

Our DFT code, spin-polarised r²SCAN+U with U in eV of Co 4.58, polymorph S11, seeded moments: last state (some lines and columns)
Crystal: 42 atoms, lattice volume = 588.107 Å³
Starting moments: Σ|m| = 5.4 μB on 2 of 42 sites
SCF iter   1: dr2=1.16e4  M=0.451 μB ∫|m|=0.760 μB
SCF iter   2: dr2=1.31e3  M=3.036 μB ∫|m|=3.553 μB
SCF iter  14: F=-77354.925768 eV  dr2=1.75e1  M=4.993 μB ∫|m|=7.962 μB
SCF iter  27: F=-77373.277135 eV  dr2=5.68e-6  M=6.000 μB ∫|m|=6.075 μB
SCF converged after 27 iterations
Magnetization: 6.0000 μB (170.0000 up, 164.0000 down)
Absolute magnetization: 6.0694 μB (∫|ρ↑−ρ↓|, with the PAW one-centre terms)
E sigma→0 (E₀):  -77373.277135 eV

Our DFT code, spin-polarised r²SCAN+U with U in eV of Co 4.58, polymorph S15, seeded moments: free atoms (some lines and columns)
Crystal: 42 atoms, lattice volume = 595.959 Å³
Starting moments: Σ|m| = 6 μB on 2 of 42 sites
SCF iter   1: F=-65666.098233 eV  dr2=1.21e4  M=0.776 μB ∫|m|=0.993 μB
SCF iter   2: F=-75949.148676 eV  dr2=1.54e3  M=0.189 μB ∫|m|=1.627 μB
SCF iter  14: F=-77373.283324 eV  dr2=1.56e-3  M=6.000 μB ∫|m|=6.076 μB
SCF iter  26: F=-77373.294971 eV  dr2=2.40e-6  M=6.000 μB ∫|m|=6.075 μB
SCF converged after 26 iterations
Magnetization: 6.0000 μB (170.0000 up, 164.0000 down)
Absolute magnetization: 6.0690 μB (∫|ρ↑−ρ↓|, with the PAW one-centre terms)
E sigma→0 (E₀):  -77373.294971 eV

Our DFT code, spin-polarised r²SCAN+U with U in eV of Co 4.58, polymorph S15, seeded moments: nominal charges (some lines and columns)
Crystal: 42 atoms, lattice volume = 595.959 Å³
Starting moments: Σ|m| = 5.7 μB on 2 of 42 sites
SCF iter   1: dr2=1.21e4  M=0.783 μB ∫|m|=0.989 μB
SCF iter   2: dr2=1.36e3  M=3.550 μB ∫|m|=4.111 μB
SCF iter  13: F=-77373.283685 eV  dr2=3.63e-3  M=6.000 μB ∫|m|=6.075 μB
SCF iter  25: F=-77373.295021 eV  dr2=3.36e-6  M=6.000 μB ∫|m|=6.075 μB
SCF converged after 25 iterations
Magnetization: 6.0000 μB (170.0000 up, 164.0000 down)
Absolute magnetization: 6.0690 μB (∫|ρ↑−ρ↓|, with the PAW one-centre terms)
E sigma→0 (E₀):  -77373.295021 eV

Our DFT code, spin-polarised r²SCAN+U with U in eV of Co 4.58, polymorph S15, seeded moments: last state (some lines and columns)
Crystal: 42 atoms, lattice volume = 595.959 Å³
Starting moments: Σ|m| = 5.4 μB on 2 of 42 sites
SCF iter   1: dr2=1.21e4  M=0.736 μB ∫|m|=0.945 μB
SCF iter   2: dr2=1.35e3  M=2.985 μB ∫|m|=3.488 μB
SCF iter  13: F=-77367.893485 eV  dr2=6.74e0  M=6.333 μB ∫|m|=6.513 μB
SCF iter  25: F=-77373.295131 eV  dr2=8.70e-6  M=6.000 μB ∫|m|=6.075 μB
SCF converged after 25 iterations
Magnetization: 6.0000 μB (170.0000 up, 164.0000 down)
Absolute magnetization: 6.0692 μB (∫|ρ↑−ρ↓|, with the PAW one-centre terms)
E sigma→0 (E₀):  -77373.295131 eV

Our DFT code, spin-polarised r²SCAN+U with U in eV of Co 4.58, polymorph S16, seeded moments: free atoms (some lines and columns)
Crystal: 42 atoms, lattice volume = 602.475 Å³
Starting moments: Σ|m| = 6 μB on 2 of 42 sites
SCF iter   1: F=-65245.182209 eV  dr2=1.25e4  M=0.977 μB ∫|m|=1.122 μB
SCF iter   2: dr2=1.01e5  M=-0.511 μB ∫|m|=0.727 μB
SCF iter  15: F=-77373.129963 eV  dr2=2.68e-1  M=6.000 μB ∫|m|=6.079 μB
SCF iter  29: F=-77373.287124 eV  dr2=3.10e-6  M=6.000 μB ∫|m|=6.075 μB
SCF converged after 29 iterations
Magnetization: 6.0000 μB (170.0000 up, 164.0000 down)
Absolute magnetization: 6.0695 μB (∫|ρ↑−ρ↓|, with the PAW one-centre terms)
E sigma→0 (E₀):  -77373.287124 eV

Our DFT code, spin-polarised r²SCAN+U with U in eV of Co 4.58, polymorph S16, seeded moments: nominal charges (some lines and columns)
Crystal: 42 atoms, lattice volume = 602.475 Å³
Starting moments: Σ|m| = 5.7 μB on 2 of 42 sites
SCF iter   1: dr2=1.25e4  M=0.978 μB ∫|m|=1.114 μB
SCF iter   2: dr2=1.01e5  M=-0.041 μB ∫|m|=0.387 μB
SCF iter  14: F=-77372.872017 eV  dr2=7.33e-1  M=6.000 μB ∫|m|=6.094 μB
SCF iter  27: F=-77373.287139 eV  dr2=3.41e-6  M=6.000 μB ∫|m|=6.075 μB
SCF converged after 27 iterations
Magnetization: 6.0000 μB (170.0000 up, 164.0000 down)
Absolute magnetization: 6.0697 μB (∫|ρ↑−ρ↓|, with the PAW one-centre terms)
E sigma→0 (E₀):  -77373.287139 eV

Our DFT code, spin-polarised r²SCAN+U with U in eV of Co 4.58, polymorph S16, seeded moments: last state (some lines and columns)
Crystal: 42 atoms, lattice volume = 602.475 Å³
Starting moments: Σ|m| = 5.4 μB on 2 of 42 sites
SCF iter   1: dr2=1.25e4  M=0.944 μB ∫|m|=1.072 μB
SCF iter   2: dr2=1.02e5  M=-0.229 μB ∫|m|=0.410 μB
SCF iter  13: F=-77372.585784 eV  dr2=1.15e0  M=6.000 μB ∫|m|=6.082 μB
SCF iter  24: F=-77373.287180 eV  dr2=9.41e-6  M=6.000 μB ∫|m|=6.075 μB
SCF converged after 24 iterations
Magnetization: 6.0000 μB (170.0000 up, 164.0000 down)
Absolute magnetization: 6.0697 μB (∫|ρ↑−ρ↓|, with the PAW one-centre terms)
E sigma→0 (E₀):  -77373.287180 eV

Our DFT code, spin-polarised r²SCAN+U with U in eV of Co 4.53, polymorph S2, seeded moments: free atoms (some lines and columns)
Crystal: 42 atoms, lattice volume = 579.000 Å³
Starting moments: Σ|m| = 6 μB on 2 of 42 sites
SCF iter   1: F=-68773.873177 eV  dr2=8.95e3  M=0.885 μB ∫|m|=1.088 μB
SCF iter   2: F=-75257.257355 eV  dr2=2.24e3  M=0.162 μB ∫|m|=1.365 μB
SCF iter  19: F=-77373.269332 eV  dr2=8.69e-4  M=6.000 μB ∫|m|=6.081 μB
SCF iter  37: F=-77373.301690 eV  dr2=6.30e-6  M=6.000 μB ∫|m|=6.079 μB
SCF converged after 37 iterations
Magnetization: 6.0000 μB (170.0000 up, 164.0000 down)
Absolute magnetization: 6.0754 μB (∫|ρ↑−ρ↓|, with the PAW one-centre terms)
E sigma→0 (E₀):  -77373.301690 eV

Our DFT code, spin-polarised r²SCAN+U with U in eV of Co 4.53, polymorph S2, seeded moments: nominal charges (some lines and columns)
Crystal: 42 atoms, lattice volume = 579.000 Å³
Starting moments: Σ|m| = 5.7 μB on 2 of 42 sites
SCF iter   1: dr2=8.98e3  M=0.795 μB ∫|m|=1.005 μB
SCF iter   2: dr2=1.69e3  M=2.817 μB ∫|m|=3.447 μB
SCF iter  23: F=-77373.236980 eV  dr2=6.90e-4  M=6.000 μB ∫|m|=6.071 μB
SCF iter  44: F=-77373.301805 eV  dr2=1.22e-6  M=6.000 μB ∫|m|=6.079 μB
SCF converged after 44 iterations
Magnetization: 6.0000 μB (170.0000 up, 164.0000 down)
Absolute magnetization: 6.0752 μB (∫|ρ↑−ρ↓|, with the PAW one-centre terms)
E sigma→0 (E₀):  -77373.301805 eV

Our DFT code, spin-polarised r²SCAN+U with U in eV of Co 4.53, polymorph S2, seeded moments: last state (some lines and columns)
Crystal: 42 atoms, lattice volume = 579.000 Å³
Starting moments: Σ|m| = 5.4 μB on 2 of 42 sites
SCF iter   1: dr2=8.98e3  M=0.769 μB ∫|m|=0.967 μB
SCF iter   2: dr2=1.96e3  M=1.634 μB ∫|m|=2.478 μB
SCF iter  13: F=-77372.615804 eV  dr2=1.08e0  M=6.000 μB ∫|m|=6.083 μB
SCF iter  25: F=-77373.301956 eV  dr2=3.19e-5  M=6.000 μB ∫|m|=6.079 μB
SCF converged after 25 iterations
Magnetization: 6.0000 μB (170.0000 up, 164.0000 down)
Absolute magnetization: 6.0755 μB (∫|ρ↑−ρ↓|, with the PAW one-centre terms)
E sigma→0 (E₀):  -77373.301956 eV

Our DFT code, spin-polarised r²SCAN+U with U in eV of Co 4.35, polymorph S4, seeded moments: free atoms (some lines and columns)
Crystal: 42 atoms, lattice volume = 571.445 Å³
Starting moments: Σ|m| = 6 μB on 2 of 42 sites
SCF iter   1: F=-69769.579620 eV  dr2=7.93e3  M=0.671 μB ∫|m|=0.951 μB
SCF iter   2: F=-76562.962348 eV  dr2=8.99e2  M=2.940 μB ∫|m|=3.693 μB
SCF iter  24: F=-77371.689481 eV  dr2=9.68e-3  M=2.000 μB ∫|m|=3.140 μB
SCF iter  46: F=-77371.740717 eV  dr2=3.58e-6  M=2.000 μB ∫|m|=3.151 μB
SCF converged after 46 iterations
Magnetization: 2.0000 μB (168.0000 up, 166.0000 down)
Absolute magnetization: 3.6395 μB (∫|ρ↑−ρ↓|, with the PAW one-centre terms)
E sigma→0 (E₀):  -77371.740717 eV

Our DFT code, spin-polarised r²SCAN+U with U in eV of Co 4.35, polymorph S4, seeded moments: nominal charges (some lines and columns)
Crystal: 42 atoms, lattice volume = 571.445 Å³
Starting moments: Σ|m| = 5.7 μB on 2 of 42 sites
SCF iter   1: dr2=7.93e3  M=0.634 μB ∫|m|=0.899 μB
SCF iter   2: dr2=6.34e2  M=5.458 μB ∫|m|=5.940 μB
SCF iter  36: F=-77373.205737 eV  dr2=2.76e-3  M=6.000 μB ∫|m|=6.103 μB
SCF iter  70: F=-77373.302817 eV  dr2=1.81e-6  M=6.000 μB ∫|m|=6.088 μB
SCF converged after 70 iterations
Magnetization: 6.0000 μB (170.0000 up, 164.0000 down)
Absolute magnetization: 6.0843 μB (∫|ρ↑−ρ↓|, with the PAW one-centre terms)
E sigma→0 (E₀):  -77373.302817 eV

Our DFT code, spin-polarised r²SCAN+U with U in eV of Co 4.35, polymorph S4, seeded moments: last state (some lines and columns)
Crystal: 42 atoms, lattice volume = 571.445 Å³
Starting moments: Σ|m| = 5.44 μB on 2 of 42 sites
SCF iter   1: dr2=7.93e3  M=0.616 μB ∫|m|=0.872 μB
SCF iter   2: dr2=6.29e2  M=5.180 μB ∫|m|=5.781 μB
SCF iter  16: F=-77372.279496 eV  dr2=6.93e-1  M=6.000 μB ∫|m|=6.180 μB
SCF iter  30: F=-77372.651076 eV  dr2=7.32e-6  M=6.000 μB ∫|m|=6.101 μB
SCF converged after 30 iterations
Magnetization: 6.0000 μB (170.0000 up, 164.0000 down)
Absolute magnetization: 6.1010 μB (∫|ρ↑−ρ↓|, with the PAW one-centre terms)
E sigma→0 (E₀):  -77372.651076 eV

Our DFT code, spin-polarised r²SCAN+U with U in eV of Co 4.78, polymorph S5, seeded moments: free atoms (some lines and columns)
Crystal: 42 atoms, lattice volume = 570.624 Å³
Starting moments: Σ|m| = 6 μB on 2 of 42 sites
SCF iter   1: F=-70133.331579 eV  dr2=7.56e3  M=0.734 μB ∫|m|=0.959 μB
SCF iter   2: F=-76875.236358 eV  dr2=5.71e2  M=4.051 μB ∫|m|=4.660 μB
SCF iter  20: F=-77373.041510 eV  dr2=1.47e-4  M=6.000 μB ∫|m|=6.084 μB
SCF iter  38: F=-77373.059020 eV  dr2=3.73e-6  M=6.000 μB ∫|m|=6.086 μB
SCF converged after 38 iterations
Magnetization: 6.0000 μB (170.0000 up, 164.0000 down)
Absolute magnetization: 6.0814 μB (∫|ρ↑−ρ↓|, with the PAW one-centre terms)
E sigma→0 (E₀):  -77373.059020 eV

Our DFT code, spin-polarised r²SCAN+U with U in eV of Co 4.78, polymorph S5, seeded moments: nominal charges (some lines and columns)
Crystal: 42 atoms, lattice volume = 570.624 Å³
Starting moments: Σ|m| = 5.7 μB on 2 of 42 sites
SCF iter   1: dr2=7.55e3  M=0.687 μB ∫|m|=0.905 μB
SCF iter   2: dr2=4.43e2  M=5.836 μB ∫|m|=6.059 μB
SCF iter  40: F=-77373.070943 eV  dr2=5.55e-4  M=6.000 μB ∫|m|=6.095 μB
SCF iter  78: F=-77373.104313 eV  dr2=4.45e-6  M=6.000 μB ∫|m|=6.091 μB
SCF converged after 78 iterations
Magnetization: 6.0000 μB (170.0000 up, 164.0000 down)
Absolute magnetization: 6.0874 μB (∫|ρ↑−ρ↓|, with the PAW one-centre terms)
E sigma→0 (E₀):  -77373.104313 eV

Our DFT code, spin-polarised r²SCAN+U with U in eV of Co 4.78, polymorph S5, seeded moments: last state (some lines and columns)
Crystal: 42 atoms, lattice volume = 570.624 Å³
Starting moments: Σ|m| = 5.39 μB on 2 of 42 sites
SCF iter   1: dr2=7.55e3  M=0.663 μB ∫|m|=0.862 μB
SCF iter   2: dr2=4.34e2  M=5.783 μB ∫|m|=6.042 μB
SCF iter  14: F=-77372.221269 eV  dr2=1.37e0  M=6.000 μB ∫|m|=6.132 μB
SCF iter  26: F=-77373.105525 eV  dr2=1.80e-5  M=6.000 μB ∫|m|=6.091 μB
SCF converged after 26 iterations
Magnetization: 6.0000 μB (170.0000 up, 164.0000 down)
Absolute magnetization: 6.0876 μB (∫|ρ↑−ρ↓|, with the PAW one-centre terms)
E sigma→0 (E₀):  -77373.105525 eV

Our DFT code, spin-polarised r²SCAN+U with U in eV of Co 4.53, polymorph S7, seeded moments: free atoms (some lines and columns)
Crystal: 42 atoms, lattice volume = 594.485 Å³
Starting moments: Σ|m| = 6 μB on 2 of 42 sites
SCF iter   1: F=-67096.304677 eV  dr2=1.07e4  M=0.720 μB ∫|m|=0.991 μB
SCF iter   2: F=-75675.704748 eV  dr2=1.81e3  M=0.492 μB ∫|m|=1.494 μB
SCF iter  23: F=-77373.258040 eV  dr2=3.29e-2  M=6.000 μB ∫|m|=6.077 μB
SCF iter  44: F=-77373.305131 eV  dr2=1.96e-6  M=6.000 μB ∫|m|=6.080 μB
SCF converged after 44 iterations
Magnetization: 6.0000 μB (170.0000 up, 164.0000 down)
Absolute magnetization: 6.0760 μB (∫|ρ↑−ρ↓|, with the PAW one-centre terms)
E sigma→0 (E₀):  -77373.305131 eV

Our DFT code, spin-polarised r²SCAN+U with U in eV of Co 4.53, polymorph S7, seeded moments: nominal charges (some lines and columns)
Crystal: 42 atoms, lattice volume = 594.485 Å³
Starting moments: Σ|m| = 5.7 μB on 2 of 42 sites
SCF iter   1: dr2=1.07e4  M=0.633 μB ∫|m|=0.833 μB
SCF iter   2: dr2=1.41e3  M=3.764 μB ∫|m|=4.055 μB
SCF iter   7: dr2=3.92e0  M=6.000 μB ∫|m|=6.074 μB
SCF iter  13: F=-77373.305349 eV  dr2=4.58e-6  M=6.000 μB ∫|m|=6.080 μB
SCF converged after 13 iterations
Magnetization: 6.0000 μB (170.0000 up, 164.0000 down)
Absolute magnetization: 6.0759 μB (∫|ρ↑−ρ↓|, with the PAW one-centre terms)
E sigma→0 (E₀):  -77373.305349 eV

Our DFT code, spin-polarised r²SCAN+U with U in eV of Co 4.53, polymorph S7, seeded moments: last state (some lines and columns)
Crystal: 42 atoms, lattice volume = 594.485 Å³
Starting moments: Σ|m| = 5.4 μB on 2 of 42 sites
SCF iter   1: dr2=1.07e4  M=0.633 μB ∫|m|=0.823 μB
SCF iter   2: dr2=1.52e3  M=2.831 μB ∫|m|=3.262 μB
SCF iter  15: F=-77371.964419 eV  dr2=2.51e0  M=6.000 μB ∫|m|=6.236 μB
SCF iter  28: F=-77373.305267 eV  dr2=6.87e-6  M=6.000 μB ∫|m|=6.080 μB
SCF converged after 28 iterations
Magnetization: 6.0000 μB (170.0000 up, 164.0000 down)
Absolute magnetization: 6.0758 μB (∫|ρ↑−ρ↓|, with the PAW one-centre terms)
E sigma→0 (E₀):  -77373.305267 eV
